# The linear electro-optic effect: LiErAlPbBr9, polymorph F1

The nominal charges in LiErAlPbBr9 are Li +1, Er +3, Al +3, Pb +2 and Br -1.

The state of this polymorph that was run is F1-1.

The modes are from r²SCAN+rVV10, and the response to a field from r²SCAN, in our DFT code. The log of the vibrations tells of the 4f electrons.

A field changes the inverse of ε∞ by r times the field, which is the linear electro-optic effect. In a field too fast for the crystal to change its shape, r has two parts. The electrons' is −4d/n⁴ along a principal axis, from the second-harmonic tensor d that was calculated with the piezoelectricity. In pm/V, with the light's pairs xx, yy, zz, yz, xz and xy as rows and the field along x, y and z as columns, it is:

```
 0.003   0.032  -0.083
 0.052  -0.127  -0.046
-0.030  -0.032   0.034
 0.010  -0.046  -0.031
-0.084   0.010  -0.028
 0.033   0.047   0.008
```

The ions' part comes from modes that both carry a dipole p and have a Raman tensor R. A field E moves the mode by p·E/ω², which changes ε∞ by 4πR/V times that. The dipoles and tensors are those calculated for the infrared and Raman spectra. Each mode gives the following to r₁₁, the largest entry of the whole, and to its own largest entry, in pm/V:

| cm⁻¹ | Symmetry | Size of p (e/√amu) | Size of R (Å²/√amu) | To r₁₁ | Its largest |
| --- | --- | --- | --- | --- | --- |
| 21.9 | A | 0.0105 | 0.189 | -0.0164 | 0.0734 |
| 23.7 | A | 0.0155 | 0.113 | 0.0028 | 0.0644 |
| 24.4 | A | 0.0088 | 0.251 | -0.0001 | 0.0621 |
| 27.1 | A | 0.0166 | 0.109 | 0.0008 | 0.0466 |
| 34.8 | A | 0.0094 | 0.219 | 0.0128 | 0.0286 |
| 38.0 | A | 0.0257 | 0.423 | 0.0397 | 0.1075 |
| 38.7 | A | 0.0551 | 0.201 | -0.0075 | 0.1061 |
| 41.5 | A | 0.0728 | 0.252 | -0.0461 | 0.2213 |
| 44.2 | A | 0.0840 | 0.258 | -0.0087 | 0.2549 |
| 46.9 | A | 0.0836 | 0.229 | -0.0281 | 0.1626 |
| 47.8 | A | 0.0794 | 0.236 | -0.0021 | 0.1452 |
| 48.7 | A | 0.0575 | 0.462 | -0.0066 | 0.1941 |
| 50.3 | A | 0.1110 | 0.307 | -0.0018 | 0.3490 |
| 51.4 | A | 0.0745 | 0.313 | 0.0084 | 0.1218 |
| 53.1 | A | 0.0471 | 0.503 | -0.0136 | 0.2203 |
| 55.4 | A | 0.0620 | 0.432 | 0.0412 | 0.1257 |
| 58.2 | A | 0.0507 | 0.361 | -0.0170 | 0.0817 |
| 59.8 | A | 0.1027 | 0.498 | -0.2072 | 0.2505 |
| 60.2 | A | 0.0979 | 0.481 | -0.0775 | 0.3608 |
| 62.6 | A | 0.1278 | 0.375 | 0.0187 | 0.2009 |
| 64.8 | A | 0.0989 | 0.350 | 0.0060 | 0.2334 |
| 65.7 | A | 0.0807 | 0.263 | 0.0107 | 0.0990 |
| 66.9 | A | 0.0090 | 0.431 | -0.0114 | 0.0142 |
| 67.9 | A | 0.1212 | 0.446 | -0.0975 | 0.2548 |
| 71.8 | A | 0.0607 | 0.632 | -0.0248 | 0.1430 |
| 73.7 | A | 0.0384 | 1.351 | 0.1256 | 0.1307 |
| 74.9 | A | 0.2731 | 0.251 | -0.0129 | 0.2705 |
| 76.5 | A | 0.0699 | 0.620 | 0.0063 | 0.1523 |
| 76.7 | A | 0.1913 | 0.307 | -0.0342 | 0.1733 |
| 78.5 | A | 0.1556 | 0.280 | -0.0863 | 0.1409 |
| 85.3 | A | 0.2361 | 0.453 | 0.0308 | 0.1947 |
| 86.2 | A | 0.1290 | 0.335 | -0.0314 | 0.0854 |
| 89.0 | A | 0.1075 | 0.409 | -0.0210 | 0.1001 |
| 89.8 | A | 0.0617 | 0.609 | -0.0037 | 0.0593 |
| 94.7 | A | 0.0536 | 0.524 | 0.0032 | 0.0720 |
| 95.4 | A | 0.0988 | 0.352 | -0.0136 | 0.0822 |
| 104.6 | A | 0.0861 | 0.910 | 0.0083 | 0.1253 |
| 106.9 | A | 0.1238 | 0.941 | -0.0009 | 0.2553 |
| 108.5 | A | 0.1909 | 0.736 | 0.0187 | 0.2810 |
| 109.7 | A | 0.0951 | 0.616 | 0.0063 | 0.0769 |
| 113.8 | A | 0.0988 | 0.698 | 0.0509 | 0.1110 |
| 115.3 | A | 0.1577 | 0.633 | -0.0594 | 0.2012 |
| 117.0 | A | 0.1400 | 0.899 | 0.0066 | 0.2134 |
| 119.6 | A | 0.2132 | 0.801 | -0.0605 | 0.1548 |
| 121.8 | A | 0.2470 | 0.722 | -0.0150 | 0.2091 |
| 124.1 | A | 0.0705 | 0.745 | 0.0049 | 0.0645 |
| 128.7 | A | 0.2366 | 0.282 | 0.0722 | 0.0942 |
| 130.8 | A | 0.0674 | 0.242 | -0.0046 | 0.0168 |
| 133.1 | A | 0.3317 | 0.776 | -0.0155 | 0.2858 |
| 136.0 | A | 0.0557 | 0.461 | 0.0006 | 0.0337 |
| 138.8 | A | 0.1325 | 0.668 | 0.0537 | 0.0786 |
| 139.6 | A | 0.3773 | 1.305 | 0.0279 | 0.6111 |
| 150.0 | A | 0.3125 | 0.314 | 0.0198 | 0.0919 |
| 156.3 | A | 0.4322 | 0.672 | 0.1426 | 0.2534 |
| 158.0 | A | 0.2690 | 1.970 | -0.2019 | 0.3607 |
| 160.7 | A | 0.1369 | 2.428 | -0.0439 | 0.3207 |
| 164.6 | A | 0.1157 | 0.430 | 0.0007 | 0.0310 |
| 169.7 | A | 0.2543 | 0.574 | 0.0404 | 0.0821 |
| 174.6 | A | 0.3003 | 0.663 | -0.0386 | 0.0895 |
| 177.0 | A | 0.1295 | 0.999 | 0.0151 | 0.0521 |
| 179.4 | A | 0.2949 | 0.650 | -0.0020 | 0.1187 |
| 186.3 | A | 0.2787 | 0.762 | -0.0053 | 0.1539 |
| 195.2 | A | 0.5570 | 0.347 | 0.0328 | 0.1459 |
| 206.7 | A | 0.0186 | 2.486 | -0.0021 | 0.0289 |
| 208.4 | A | 0.0349 | 1.966 | 0.0078 | 0.0339 |
| 230.2 | A | 0.3568 | 0.978 | 0.0113 | 0.1478 |
| 250.0 | A | 0.3743 | 0.675 | -0.0064 | 0.0728 |
| 264.6 | A | 0.3524 | 0.449 | -0.0003 | 0.0587 |
| 270.1 | A | 0.6050 | 0.534 | -0.0008 | 0.1215 |
| 362.4 | A | 0.5670 | 0.531 | -0.0084 | 0.0424 |
| 378.0 | A | 0.3132 | 0.832 | 0.0088 | 0.0419 |
| 392.6 | A | 0.0806 | 0.938 | -0.0007 | 0.0092 |
| 398.2 | A | 0.5640 | 0.262 | 0.0012 | 0.0177 |
| 422.1 | A | 0.5861 | 0.937 | 0.0146 | 0.0641 |
| 432.0 | A | 0.4664 | 1.101 | -0.0249 | 0.0586 |

Together with the electrons' part, the tensor at zero strain is:

```
-0.405   0.033  -0.113
 0.132  -0.166   0.014
 0.258  -0.163  -0.091
 0.292  -0.105  -0.079
-0.138   0.129  -0.186
 0.028  -0.029   0.076
```

So r₁₁ is 0.003 from the electrons plus -0.408 from the ions, or -0.405 pm/V. The bound on d gives an error of 0.004, an error of 0.496 Å² in each atom's Raman slopes 0.200, the tests of the frequencies 0.000 and the error of ε∞ 0.008, which is 0.200 in quadrature. A slow field also strains the crystal, which adds a part that isn't included. The light's frequency is taken as zero.

The error bars are numerical, and rounded up. They leave out the functional's own error, which is usually the larger, and all effects of temperature.
